# More states and competing phases in DFT: Ag4B2OF8

DFT here is VASP in r²SCAN+rVV10.

O, as DFT relaxed it:
C2/m; a 5.628, b 3.272, c 4.215, α 90.0, β 121.6, γ 90.0
O 4i 0.521 0.500 0.156
O–O contacts of 1.21 Å.

The relaxation of O on the coarser k-mesh, printed by the script:
step  energy/eV  volume/Å³  force/(eV/Å)  pressure/GPa  cycles
   1    -11.602     37.096        1.6861          -3.3      19
   2   -11.6032     36.359        1.6812        -3.323      12
   3   -11.6108     32.084        1.4125         -2.62      13
   4  -11.61164     31.813        1.3278         3.004      12
   5  -11.62405     36.474        0.3525        -0.935      14
   6  -11.62739     34.811        0.1658        -0.515      12
   7  -11.62689     31.366        0.0635          0.44      13
   8  -11.63092     33.064        0.2554        -0.515      13
   9  -11.63252     32.194          0.31        -0.506      11
  10  -11.63317      32.34        0.2846         0.635      12
  11  -11.63546     32.888        0.1296        -0.302      12
  12  -11.63578     32.996        0.1049        -0.259      11
  13  -11.63597     33.188        0.0408        -0.013      12
  14  -11.63599     33.132        0.0681        -0.212      12
  15  -11.63602     33.067        0.0033        -0.077      12

VASP's OSZICAR for O, on the final 13×12×9 k-mesh:
       N       E                     dE             d eps       ncg     rms          rms(c)
DAV:   1     0.924235187546E+02    0.92424E+02   -0.59968E+03 53452   0.733E+02
DAV:   2    -0.907791549631E+01   -0.10150E+03   -0.86574E+02 66642   0.289E+02
DAV:   3    -0.157691580353E+02   -0.66912E+01   -0.65895E+01 77135   0.691E+01
DAV:   4    -0.158821616989E+02   -0.11300E+00   -0.11291E+00 70098   0.115E+01
DAV:   5    -0.158847937027E+02   -0.26320E-02   -0.26316E-02 74327   0.192E+00
DAV:   6    -0.158848735420E+02   -0.79839E-04   -0.79832E-04 71868   0.349E-01    0.607E+00
DAV:   7    -0.115517171239E+02    0.43332E+01   -0.76151E-01 62070   0.124E+01    0.411E+00
DAV:   8    -0.116418191329E+02   -0.90102E-01   -0.29687E-01 72993   0.553E+00    0.193E+00
DAV:   9    -0.116138669820E+02    0.27952E-01   -0.87754E-02 82262   0.281E+00    0.983E-01
DAV:  10    -0.116348087841E+02   -0.20942E-01   -0.29323E-02 63256   0.196E+00    0.320E-01
DAV:  11    -0.116356508221E+02   -0.84204E-03   -0.21245E-03 70067   0.524E-01    0.127E-01
DAV:  12    -0.116357506184E+02   -0.99796E-04   -0.32597E-04 62289   0.226E-01    0.687E-02
DAV:  13    -0.116358714025E+02   -0.12078E-03   -0.10593E-04 60684   0.107E-01    0.123E-02
DAV:  14    -0.116358758479E+02   -0.44454E-05   -0.63748E-06 76452   0.201E-02    0.783E-03
DAV:  15    -0.116358775286E+02   -0.16807E-05   -0.58867E-06 61994   0.245E-02    0.395E-03
DAV:  16    -0.116358774535E+02    0.75158E-07   -0.82432E-07 63200   0.829E-03
   1 F= -.11635877E+02 E0= -.11635877E+02  d E =-.857000E-19  mag=     2.0000

Ag3O, as DFT relaxed it:
P-31m; a 5.282, b 5.282, c 4.963, α 90.0, β 90.0, γ 120.0
Ag 6k 0.000 0.312 0.220
O 2d 0.667 0.333 0.500
Ag has 2 O at 2.29 Å; Ag–Ag contacts of 2.74 Å.

The relaxation of Ag3O on the coarser k-mesh, printed by the script:
step   energy/eV  volume/Å³  force/(eV/Å)  pressure/GPa  cycles
   1  -125.26952    121.966        0.0543        -1.843      10
   2  -125.28184    119.931         0.005         0.055      12

VASP's OSZICAR for Ag3O, on the final 7×7×7 k-mesh:
       N       E                     dE             d eps       ncg     rms          rms(c)
DAV:   1    -0.125525974434E+03   -0.12553E+03   -0.27190E+00  9100   0.137E+01    0.313E+00
DAV:   2    -0.125309884850E+03    0.21609E+00   -0.88606E-01 11656   0.123E+01    0.148E+00
DAV:   3    -0.125293042353E+03    0.16842E-01   -0.95263E-02 10212   0.426E+00    0.714E-01
DAV:   4    -0.125290491966E+03    0.25504E-02   -0.16866E-02 10192   0.836E-01    0.254E-01
DAV:   5    -0.125290078278E+03    0.41369E-03   -0.20531E-03  9912   0.639E-01    0.928E-02
DAV:   6    -0.125289947016E+03    0.13126E-03   -0.41719E-04 11404   0.271E-01    0.192E-02
DAV:   7    -0.125289969770E+03   -0.22754E-04   -0.48403E-05  8336   0.643E-02    0.110E-02
DAV:   8    -0.125289971427E+03   -0.16568E-05   -0.26321E-06  4572   0.268E-02
   1 F= -.12528997E+03 E0= -.12528657E+03  d E =-.680982E-02
